# A search for the first reaction for F1-1: CrGaS3O12

Its self-consistent runs, the preliminary ones and those for corrections included. Energies and band edges depend on the cutoff and k-points, and different programs and functionals share no zero
| Program | Functional | Cutoff (eV) | Cell | Å³/atom | k-points | Energy (eV) | Pressure (GPa) | Largest force (eV/Å) |
| --- | --- | --- | --- | --- | --- | --- | --- | --- |
| VASP | r2scan+rvv10 (spin) | 500 | S2O4 | 20.294 | 12 | −45.03893 |  | 0.1771 |
| VASP | r2scan+rvv10 | 600 | S2O4 | 16.910 | 12 | −45.15052 | −0.044 | 0.0152 |
| VASP | r2scan+rvv10 | 600 | S2O4 | 16.911 | 12 | −45.15011 | 0.001 | 0.0002 |
| VASP | r2scan+rvv10 | 600 | S2O4 | 16.911 | 42 | −45.15017 | −0.020 | 0.0004 |
| VASP | r2scan+rvv10 (spin) | 500 | Cr4S4O20 | 11.253 | 8 | −260.35743 |  | 0.3457 |
| VASP | r2scan+rvv10 (spin) | 600 | Cr4S4O20 | 10.891 | 8 | −260.70029 | 0.052 | 0.0203 |
| VASP | r2scan+rvv10 (spin) | 600 | Cr4S4O20 | 10.891 | 35 | −260.57648 | 0.121 | 0.0376 |
| VASP | r2scan+rvv10 | 500 | Cr4S4O20 | 10.891 | 16 | −255.51256 |  | 0.3279 |
| VASP | r2scan+rvv10 (spin) | 500 | Cr4S4O20 | 10.891 | 16 | −260.32650 |  | 0.1121 |
| VASP | r2scan+rvv10 (spin) | 500 | Cr4S4O20 | 10.891 | 16 | −259.05680 |  | 0.3895 |
| VASP | r2scan+rvv10 (spin) | 500 | Cr4S4O20 | 10.891 | 16 | −260.33361 |  | 0.1230 |
| VASP | r2scan+rvv10 (spin) | 500 | Cr4S4O20 | 10.891 | 16 | −259.04476 |  | 0.3866 |
| VASP | r2scan+rvv10 (spin) | 500 | Cr4S4O20 | 12.428 | 12 | −257.30930 |  | 2.2167 |
| VASP | r2scan+rvv10 (spin) | 500 | Cr4S4O20 | 12.428 | 12 | −255.87574 |  | 2.1833 |
| VASP | r2scan+rvv10 (spin) | 500 | Cr4S4O20 | 12.428 | 12 | −257.30831 |  | 2.2150 |
| VASP | r2scan+rvv10 (spin) | 600 | Cr4S4O20 | 10.891 | 20 | −260.56756 | 0.115 | 0.0754 |
| VASP | r2scan+rvv10 (spin) | 500 | Cr4O6 | 9.773 | 13 | −125.14555 |  | 0.0436 |
| VASP | r2scan+rvv10 (spin) | 600 | Cr4O6 | 9.686 | 10 | −125.20748 | 0.102 | 0.0005 |
| VASP | r2scan+rvv10 | 500 | Cr4O6 | 9.686 | 13 | −117.00098 |  | 1.2994 |
| VASP | r2scan+rvv10 (spin) | 500 | Cr4O6 | 9.686 | 13 | −125.14691 |  | 0.0029 |
| VASP | r2scan+rvv10 (spin) | 500 | Cr4O6 | 9.686 | 13 | −125.13954 |  | 0.4577 |
| VASP | r2scan+rvv10 (spin) | 500 | Cr4O6 | 9.686 | 13 | −125.25606 |  | 0.2017 |
| VASP | r2scan+rvv10 (spin) | 500 | Cr4O6 | 9.686 | 13 | −125.39213 |  | 0.3998 |
| VASP | r2scan+rvv10 (spin) | 500 | Cr8O12 | 9.686 | 16 | −250.62409 |  | 0.5019 |
| VASP | r2scan+rvv10 (spin) | 600 | Cr4O6 | 9.569 | 10 | −125.51719 | 0.011 | 0.0075 |
| VASP | r2scan+rvv10 (spin) | 600 | Cr8O12 | 9.587 | 8 | −250.88161 | 0.011 | 0.0080 |
| VASP | r2scan+rvv10 (spin) | 500 | Ge2O4 | 9.317 | 24 | −61.27382 |  | 0.2154 |
| VASP | r2scan+rvv10 | 600 | Ge2O4 | 9.285 | 16 | −61.29690 | −0.192 | 0.0018 |
| VASP | r2scan+rvv10 | 600 | Ge2O4 | 9.285 | 72 | −61.30058 | 0.059 | 0.0069 |
| VASP | r2scan+rvv10 (spin) | 500 | Ge1S2O8 | 11.623 | 10 | −90.87451 |  | 0.1197 |
| VASP | r2scan+rvv10 | 600 | Ge1S2O8 | 11.458 | 8 | −90.93326 | −0.028 | 0.0059 |
| VASP | r2scan+rvv10 | 600 | Ge1S2O8 | 11.458 | 38 | −90.93417 | −0.092 | 0.0051 |
| VASP | r2scan+rvv10 (spin) | 500 | Cr1Ge1S1O1 | 18.417 | 23 | −47.20672 |  | 0.1185 |
| VASP | r2scan+rvv10 (spin) | 600 | Cr1Ge1S1O1 | 17.410 | 23 | −47.25059 | 0.027 | 0.0093 |
| VASP | r2scan+rvv10 (spin) | 600 | Cr1Ge1S1O1 | 17.410 | 86 | −47.24989 | 0.035 | 0.0270 |
| VASP | r2scan+rvv10 | 500 | Cr1Ge1S1O1 | 17.410 | 105 | −44.68492 |  | 1.2096 |
| VASP | r2scan+rvv10 (spin) | 500 | Cr1Ge1S1O1 | 17.410 | 105 | −47.23162 |  | 0.0287 |
| VASP | r2scan+rvv10 (spin) | 500 | Cr2Ge2S2O2 | 17.410 | 55 | −94.56207 |  | 0.1495 |
| VASP | r2scan+rvv10 (spin) | 500 | Cr2Ge2S2O2 | 17.410 | 102 | −94.55325 |  | 0.1608 |
| VASP | r2scan+rvv10 (spin) | 500 | Cr1Ge1S1O1 | 17.410 | 117 | −47.23141 |  | 0.0289 |
| VASP | r2scan+rvv10 (spin) | 500 | Cr2Ge2S2O2 | 17.410 | 57 | −94.51427 |  | 0.0953 |
| VASP | r2scan+rvv10 (spin) | 500 | Cr1Ge1S1O1 | 17.410 | 102 | −47.23154 |  | 0.0285 |
| VASP | r2scan+rvv10 (spin) | 500 | Cr2Ge2S2O2 | 17.410 | 106 | −94.56631 |  | 0.1591 |
| VASP | r2scan+rvv10 (spin) | 500 | Cr1Ge1S1O1 | 17.410 | 119 | −47.23159 |  | 0.0282 |
| VASP | r2scan+rvv10 (spin) | 500 | Cr4Ge4S4O4 | 17.410 | 61 | −189.11934 |  | 0.1631 |
| VASP | r2scan+rvv10 (spin) | 500 | Cr1Ge1S1O1 | 17.410 | 137 | −47.23112 |  | 0.0281 |
| VASP | r2scan+rvv10 (spin) | 500 | Cr2Ge2S2O2 | 17.410 | 53 | −94.55696 |  | 0.1447 |
| VASP | r2scan+rvv10 (spin) | 600 | Cr2Ge2S2O2 | 17.098 | 26 | −94.61150 | −0.010 | 0.0060 |
| VASP | r2scan+rvv10 (spin) | 600 | Cr2Ge2S2O2 | 17.098 | 76 | −94.61446 | 0.061 | 0.0113 |
